# A search for hops corrected by DFT for S1: RbMgAuBr4

Its self-consistent runs
| Program | Functional | Cutoff (eV) | Cell | Å³/atom | k-points | Energy (eV) | Pressure (GPa) | Largest force (eV/Å) |
| --- | --- | --- | --- | --- | --- | --- | --- | --- |
| VASP | r2scan+rvv10 (charge -2) | 600 | Rb8Mg7Au8Br32 | 30.474 | 1 | −1035.18114 | 1.385 | 0.4934 |
| VASP | r2scan+rvv10 (charge -2) | 600 | Rb8Mg7Au8Br32 | 30.474 | 1 | −1035.29761 | 1.355 | 0.0996 |
| VASP | r2scan+rvv10 (charge -2) | 600 | Rb8Mg7Au8Br32 | 30.474 | 1 | −1035.31731 | 1.270 | 0.0584 |
| VASP | r2scan+rvv10 (charge -2) | 600 | Rb8Mg7Au8Br32 | 30.474 | 1 | −1035.20962 | 1.428 | 0.2507 |
| VASP | r2scan+rvv10 (charge -2) | 600 | Rb8Mg7Au8Br32 | 30.474 | 1 | −1035.30146 | 1.397 | 0.0937 |
| VASP | r2scan+rvv10 (charge -2) | 600 | Rb8Mg7Au8Br32 | 30.474 | 1 | −1034.45912 | 1.670 | 0.2673 |
| VASP | r2scan+rvv10 (charge -2) | 600 | Rb8Mg7Au8Br32 | 30.474 | 1 | −1034.55177 | 1.758 | 0.0672 |
| VASP | r2scan+rvv10 (charge -2) | 600 | Rb8Mg7Au8Br32 | 30.474 | 1 | −1034.70475 | 1.556 | 0.2385 |
| VASP | r2scan+rvv10 (charge -2) | 600 | Rb8Mg7Au8Br32 | 30.474 | 1 | −1034.79558 | 1.540 | 0.0646 |
| VASP | r2scan+rvv10 (charge -2) | 600 | Rb8Mg7Au8Br32 | 30.474 | 1 | −1034.47753 | 1.520 | 0.2241 |
| VASP | r2scan+rvv10 (charge -2) | 600 | Rb8Mg7Au8Br32 | 30.474 | 1 | −1034.56459 | 1.452 | 0.0673 |
| VASP | r2scan+rvv10 (charge -2) | 600 | Rb8Mg7Au8Br32 | 30.474 | 1 | −1034.34420 | 1.625 | 0.3081 |
| VASP | r2scan+rvv10 (charge -2) | 600 | Rb8Mg7Au8Br32 | 30.474 | 1 | −1034.45578 | 1.550 | 0.0848 |
